# Tests for magnetic moments: KRbAgSn3F9

The nominal charges in KRbAgSn3F9 are K +1, Rb +1, Ag +1, Sn +2 and F -1.

Our DFT code, spin-polarised r²SCAN, polymorph F2 (state F2-8), seeded moments: parallel (some lines and columns)
Crystal: 60 atoms, lattice volume = 1101.178 Å³
Starting moments: Σ|m| = 60 μB on 60 of 60 sites
SCF iter   1: F=-151126.935403 eV  dr2=3.42e2  M=0.094 μB ∫|m|=10.901 μB
SCF iter   2: F=-151324.326381 eV  dr2=6.25e1  M=0.000 μB ∫|m|=6.820 μB
SCF iter  10: F=-151357.338176 eV  dr2=1.70e-4  M=0.000 μB ∫|m|=0.218 μB
SCF iter  18: F=-151357.339324 eV  dr2=3.85e-10  M=0.000 μB ∫|m|=0.000 μB
SCF converged after 18 iterations
Magnetization: 0.0000 μB (284.0000 up, 284.0000 down)
Absolute magnetization: 0.0000 μB (∫|ρ↑−ρ↓|, with the PAW one-centre terms)
E sigma→0 (E₀):  -151357.339324 eV

Our DFT code, spin-polarised r²SCAN, polymorph F2 (state F2-8), seeded moments: opposed 1 (some lines and columns)
Crystal: 60 atoms, lattice volume = 1101.178 Å³
Starting moments: Σ|m| = 60 μB on 60 of 60 sites
SCF iter   1: F=-151116.322774 eV  dr2=3.52e2  M=0.000 μB ∫|m|=11.945 μB
SCF iter   2: F=-151329.976722 eV  dr2=5.28e1  M=0.000 μB ∫|m|=7.427 μB
SCF iter  10: F=-151357.338101 eV  dr2=9.99e-5  M=0.000 μB ∫|m|=0.214 μB
SCF iter  18: F=-151357.339324 eV  dr2=1.46e-10  M=0.000 μB ∫|m|=0.000 μB
SCF converged after 18 iterations
Magnetization: 0.0000 μB (284.0000 up, 284.0000 down)
Absolute magnetization: 0.0001 μB (∫|ρ↑−ρ↓|, with the PAW one-centre terms)
E sigma→0 (E₀):  -151357.339324 eV

Our DFT code, spin-polarised r²SCAN, polymorph F2 (state F2-8), seeded moments: opposed 2 (some lines and columns)
Crystal: 60 atoms, lattice volume = 1101.178 Å³
Starting moments: Σ|m| = 60 μB on 60 of 60 sites
SCF iter   1: F=-151116.479358 eV  dr2=3.51e2  M=0.000 μB ∫|m|=11.651 μB
SCF iter   2: F=-151329.963208 eV  dr2=5.30e1  M=0.000 μB ∫|m|=7.214 μB
SCF iter  10: F=-151357.338066 eV  dr2=1.02e-4  M=0.000 μB ∫|m|=0.219 μB
SCF iter  18: F=-151357.339324 eV  dr2=1.46e-10  M=0.000 μB ∫|m|=0.000 μB
SCF converged after 18 iterations
Magnetization: 0.0000 μB (284.0000 up, 284.0000 down)
Absolute magnetization: 0.0001 μB (∫|ρ↑−ρ↓|, with the PAW one-centre terms)
E sigma→0 (E₀):  -151357.339324 eV

Our DFT code, spin-polarised r²SCAN, polymorph S742, seeded moments: parallel (some lines and columns)
Crystal: 30 atoms, lattice volume = 547.230 Å³
Starting moments: Σ|m| = 30 μB on 30 of 30 sites
SCF iter   1: F=-75559.633855 eV  dr2=1.72e2  M=0.678 μB ∫|m|=5.500 μB
SCF iter   2: F=-75648.392136 eV  dr2=5.13e1  M=0.000 μB ∫|m|=3.635 μB
SCF iter  10: F=-75678.390367 eV  dr2=8.84e-5  M=0.000 μB ∫|m|=0.123 μB
SCF iter  18: F=-75678.391090 eV  dr2=8.75e-11  M=0.000 μB ∫|m|=0.000 μB
SCF converged after 18 iterations
Magnetization: 0.0000 μB (142.0000 up, 142.0000 down)
Absolute magnetization: 0.0000 μB (∫|ρ↑−ρ↓|, with the PAW one-centre terms)
E sigma→0 (E₀):  -75678.391090 eV

Our DFT code, spin-polarised r²SCAN, polymorph S742, seeded moments: opposed 1 (some lines and columns)
Crystal: 30 atoms, lattice volume = 547.230 Å³
Starting moments: Σ|m| = 30 μB on 30 of 30 sites
SCF iter   1: F=-75560.304179 eV  dr2=1.71e2  M=0.000 μB ∫|m|=6.017 μB
SCF iter   2: F=-75662.983016 eV  dr2=2.86e1  M=0.000 μB ∫|m|=3.774 μB
SCF iter  10: F=-75678.390422 eV  dr2=6.23e-5  M=0.000 μB ∫|m|=0.113 μB
SCF iter  18: F=-75678.391090 eV  dr2=2.16e-10  M=0.000 μB ∫|m|=0.000 μB
SCF converged after 18 iterations
Magnetization: 0.0000 μB (142.0000 up, 142.0000 down)
Absolute magnetization: 0.0001 μB (∫|ρ↑−ρ↓|, with the PAW one-centre terms)
E sigma→0 (E₀):  -75678.391090 eV

Our DFT code, spin-polarised r²SCAN, polymorph S742, seeded moments: opposed 2 (some lines and columns)
Crystal: 30 atoms, lattice volume = 547.230 Å³
Starting moments: Σ|m| = 30 μB on 30 of 30 sites
SCF iter   1: F=-75560.175603 eV  dr2=1.71e2  M=0.000 μB ∫|m|=5.915 μB
SCF iter   2: F=-75663.011632 eV  dr2=2.86e1  M=0.000 μB ∫|m|=3.717 μB
SCF iter  10: F=-75678.390410 eV  dr2=6.62e-5  M=0.000 μB ∫|m|=0.115 μB
SCF iter  18: F=-75678.391090 eV  dr2=1.99e-10  M=0.000 μB ∫|m|=0.000 μB
SCF converged after 18 iterations
Magnetization: 0.0000 μB (142.0000 up, 142.0000 down)
Absolute magnetization: 0.0001 μB (∫|ρ↑−ρ↓|, with the PAW one-centre terms)
E sigma→0 (E₀):  -75678.391090 eV

Our DFT code, spin-polarised r²SCAN, polymorph F3 (state F3-1), seeded moments: parallel (some lines and columns)
Crystal: 30 atoms, lattice volume = 528.543 Å³
Starting moments: Σ|m| = 30 μB on 30 of 30 sites
SCF iter   1: F=-75572.072693 eV  dr2=1.62e2  M=0.000 μB ∫|m|=5.342 μB
SCF iter   2: F=-75663.590563 eV  dr2=2.84e1  M=0.000 μB ∫|m|=3.389 μB
SCF iter   9: F=-75678.376772 eV  dr2=3.91e-4  M=0.000 μB ∫|m|=0.196 μB
SCF iter  17: F=-75678.378809 eV  dr2=6.21e-10  M=0.000 μB ∫|m|=0.000 μB
SCF converged after 17 iterations
Magnetization: 0.0000 μB (142.0000 up, 142.0000 down)
Absolute magnetization: 0.0000 μB (∫|ρ↑−ρ↓|, with the PAW one-centre terms)
E sigma→0 (E₀):  -75678.378809 eV

Our DFT code, spin-polarised r²SCAN, polymorph F3 (state F3-1), seeded moments: opposed 1 (some lines and columns)
Crystal: 30 atoms, lattice volume = 528.543 Å³
Starting moments: Σ|m| = 30 μB on 30 of 30 sites
SCF iter   1: F=-75567.326484 eV  dr2=1.66e2  M=0.000 μB ∫|m|=5.996 μB
SCF iter   2: F=-75663.577369 eV  dr2=2.79e1  M=0.000 μB ∫|m|=3.786 μB
SCF iter  10: F=-75678.378102 eV  dr2=3.61e-5  M=0.000 μB ∫|m|=0.116 μB
SCF iter  18: F=-75678.378809 eV  dr2=7.73e-11  M=0.000 μB ∫|m|=0.000 μB
SCF converged after 18 iterations
Magnetization: 0.0000 μB (142.0000 up, 142.0000 down)
Absolute magnetization: 0.0000 μB (∫|ρ↑−ρ↓|, with the PAW one-centre terms)
E sigma→0 (E₀):  -75678.378809 eV

Our DFT code, spin-polarised r²SCAN, polymorph F3 (state F3-1), seeded moments: opposed 2 (some lines and columns)
Crystal: 30 atoms, lattice volume = 528.543 Å³
Starting moments: Σ|m| = 30 μB on 30 of 30 sites
SCF iter   1: F=-75567.587560 eV  dr2=1.66e2  M=0.000 μB ∫|m|=5.715 μB
SCF iter   2: F=-75663.638105 eV  dr2=2.79e1  M=0.000 μB ∫|m|=3.648 μB
SCF iter  10: F=-75678.378076 eV  dr2=3.69e-5  M=0.000 μB ∫|m|=0.119 μB
SCF iter  18: F=-75678.378809 eV  dr2=7.57e-11  M=0.000 μB ∫|m|=0.000 μB
SCF converged after 18 iterations
Magnetization: 0.0000 μB (142.0000 up, 142.0000 down)
Absolute magnetization: 0.0000 μB (∫|ρ↑−ρ↓|, with the PAW one-centre terms)
E sigma→0 (E₀):  -75678.378809 eV

Our DFT code, spin-polarised r²SCAN, polymorph S274, seeded moments: parallel (some lines and columns)
Crystal: 30 atoms, lattice volume = 550.085 Å³
Starting moments: Σ|m| = 30 μB on 30 of 30 sites
SCF iter   1: F=-75569.130871 eV  dr2=1.63e2  M=0.000 μB ∫|m|=5.384 μB
SCF iter   2: F=-75662.554809 eV  dr2=3.02e1  M=0.000 μB ∫|m|=3.418 μB
SCF iter  10: F=-75678.502649 eV  dr2=7.01e-5  M=0.000 μB ∫|m|=0.109 μB
SCF iter  18: F=-75678.503222 eV  dr2=1.47e-10  M=0.000 μB ∫|m|=0.000 μB
SCF converged after 18 iterations
Magnetization: 0.0000 μB (142.0000 up, 142.0000 down)
Absolute magnetization: 0.0000 μB (∫|ρ↑−ρ↓|, with the PAW one-centre terms)
E sigma→0 (E₀):  -75678.503222 eV

Our DFT code, spin-polarised r²SCAN, polymorph S274, seeded moments: opposed 1 (some lines and columns)
Crystal: 30 atoms, lattice volume = 550.085 Å³
Starting moments: Σ|m| = 30 μB on 30 of 30 sites
SCF iter   1: F=-75564.070097 eV  dr2=1.68e2  M=0.000 μB ∫|m|=6.167 μB
SCF iter   2: F=-75663.029490 eV  dr2=2.89e1  M=0.000 μB ∫|m|=3.873 μB
SCF iter  10: F=-75678.502543 eV  dr2=6.18e-5  M=0.000 μB ∫|m|=0.114 μB
SCF iter  18: F=-75678.503222 eV  dr2=1.53e-10  M=0.000 μB ∫|m|=0.000 μB
SCF converged after 18 iterations
Magnetization: 0.0000 μB (142.0000 up, 142.0000 down)
Absolute magnetization: 0.0000 μB (∫|ρ↑−ρ↓|, with the PAW one-centre terms)
E sigma→0 (E₀):  -75678.503222 eV

Our DFT code, spin-polarised r²SCAN, polymorph S274, seeded moments: opposed 2 (some lines and columns)
Crystal: 30 atoms, lattice volume = 550.085 Å³
Starting moments: Σ|m| = 30 μB on 30 of 30 sites
SCF iter   1: F=-75563.947931 eV  dr2=1.68e2  M=0.000 μB ∫|m|=5.798 μB
SCF iter   2: F=-75663.435883 eV  dr2=2.84e1  M=0.000 μB ∫|m|=3.660 μB
SCF iter  10: F=-75678.502541 eV  dr2=5.94e-5  M=0.000 μB ∫|m|=0.114 μB
SCF iter  18: F=-75678.503222 eV  dr2=1.36e-10  M=0.000 μB ∫|m|=0.000 μB
SCF converged after 18 iterations
Magnetization: 0.0000 μB (142.0000 up, 142.0000 down)
Absolute magnetization: 0.0000 μB (∫|ρ↑−ρ↓|, with the PAW one-centre terms)
E sigma→0 (E₀):  -75678.503222 eV

Our DFT code, spin-polarised r²SCAN, polymorph S544, seeded moments: parallel (some lines and columns)
Crystal: 30 atoms, lattice volume = 546.036 Å³
Starting moments: Σ|m| = 30 μB on 30 of 30 sites
SCF iter   1: F=-75567.369462 eV  dr2=1.65e2  M=0.000 μB ∫|m|=5.417 μB
SCF iter   2: F=-75662.750074 eV  dr2=2.95e1  M=0.000 μB ∫|m|=3.434 μB
SCF iter  10: F=-75678.429764 eV  dr2=5.85e-5  M=0.000 μB ∫|m|=0.106 μB
SCF iter  18: F=-75678.430308 eV  dr2=1.58e-10  M=0.000 μB ∫|m|=0.000 μB
SCF converged after 18 iterations
Magnetization: 0.0000 μB (142.0000 up, 142.0000 down)
Absolute magnetization: 0.0000 μB (∫|ρ↑−ρ↓|, with the PAW one-centre terms)
E sigma→0 (E₀):  -75678.430308 eV

Our DFT code, spin-polarised r²SCAN, polymorph S544, seeded moments: opposed 1 (some lines and columns)
Crystal: 30 atoms, lattice volume = 546.036 Å³
Starting moments: Σ|m| = 30 μB on 30 of 30 sites
SCF iter   1: F=-75562.163025 eV  dr2=1.70e2  M=0.000 μB ∫|m|=6.175 μB
SCF iter   2: F=-75665.563439 eV  dr2=2.46e1  M=0.000 μB ∫|m|=3.855 μB
SCF iter  10: F=-75678.429781 eV  dr2=4.74e-5  M=0.000 μB ∫|m|=0.099 μB
SCF iter  18: F=-75678.430308 eV  dr2=4.92e-11  M=0.000 μB ∫|m|=0.000 μB
SCF converged after 18 iterations
Magnetization: 0.0000 μB (142.0000 up, 142.0000 down)
Absolute magnetization: 0.0000 μB (∫|ρ↑−ρ↓|, with the PAW one-centre terms)
E sigma→0 (E₀):  -75678.430308 eV

Our DFT code, spin-polarised r²SCAN, polymorph S544, seeded moments: opposed 2 (some lines and columns)
Crystal: 30 atoms, lattice volume = 546.036 Å³
Starting moments: Σ|m| = 30 μB on 30 of 30 sites
SCF iter   1: F=-75562.022129 eV  dr2=1.70e2  M=0.000 μB ∫|m|=5.940 μB
SCF iter   2: F=-75663.262665 eV  dr2=2.83e1  M=0.000 μB ∫|m|=3.719 μB
SCF iter  10: F=-75678.429724 eV  dr2=5.59e-5  M=0.000 μB ∫|m|=0.105 μB
SCF iter  18: F=-75678.430308 eV  dr2=1.00e-10  M=0.000 μB ∫|m|=0.000 μB
SCF converged after 18 iterations
Magnetization: 0.0000 μB (142.0000 up, 142.0000 down)
Absolute magnetization: 0.0001 μB (∫|ρ↑−ρ↓|, with the PAW one-centre terms)
E sigma→0 (E₀):  -75678.430308 eV

Our DFT code, spin-polarised r²SCAN, polymorph S574, seeded moments: parallel (some lines and columns)
Crystal: 30 atoms, lattice volume = 544.814 Å³
Starting moments: Σ|m| = 30 μB on 30 of 30 sites
SCF iter   1: F=-75551.635641 eV  dr2=1.83e2  M=0.500 μB ∫|m|=5.538 μB
SCF iter   2: F=-75662.849366 eV  dr2=2.95e1  M=0.000 μB ∫|m|=3.431 μB
SCF iter  10: F=-75678.377459 eV  dr2=6.13e-5  M=0.000 μB ∫|m|=0.109 μB
SCF iter  18: F=-75678.378030 eV  dr2=1.40e-10  M=0.000 μB ∫|m|=0.000 μB
SCF converged after 18 iterations
Magnetization: 0.0000 μB (142.0000 up, 142.0000 down)
Absolute magnetization: 0.0000 μB (∫|ρ↑−ρ↓|, with the PAW one-centre terms)
E sigma→0 (E₀):  -75678.378030 eV

Our DFT code, spin-polarised r²SCAN, polymorph S574, seeded moments: opposed 1 (some lines and columns)
Crystal: 30 atoms, lattice volume = 544.814 Å³
Starting moments: Σ|m| = 30 μB on 30 of 30 sites
SCF iter   1: F=-75548.738917 eV  dr2=1.86e2  M=0.000 μB ∫|m|=6.279 μB
SCF iter   2: F=-75662.445558 eV  dr2=2.96e1  M=0.000 μB ∫|m|=3.820 μB
SCF iter  10: F=-75678.377319 eV  dr2=6.09e-5  M=0.000 μB ∫|m|=0.116 μB
SCF iter  18: F=-75678.378030 eV  dr2=1.28e-10  M=0.000 μB ∫|m|=0.000 μB
SCF converged after 18 iterations
Magnetization: 0.0000 μB (142.0000 up, 142.0000 down)
Absolute magnetization: 0.0000 μB (∫|ρ↑−ρ↓|, with the PAW one-centre terms)
E sigma→0 (E₀):  -75678.378030 eV

Our DFT code, spin-polarised r²SCAN, polymorph S574, seeded moments: opposed 2 (some lines and columns)
Crystal: 30 atoms, lattice volume = 544.814 Å³
Starting moments: Σ|m| = 30 μB on 30 of 30 sites
SCF iter   1: F=-75548.694719 eV  dr2=1.86e2  M=0.000 μB ∫|m|=6.076 μB
SCF iter   2: F=-75662.969901 eV  dr2=2.88e1  M=0.000 μB ∫|m|=3.704 μB
SCF iter  10: F=-75678.377326 eV  dr2=5.74e-5  M=0.000 μB ∫|m|=0.116 μB
SCF iter  18: F=-75678.378030 eV  dr2=1.05e-10  M=0.000 μB ∫|m|=0.000 μB
SCF converged after 18 iterations
Magnetization: 0.0000 μB (142.0000 up, 142.0000 down)
Absolute magnetization: 0.0000 μB (∫|ρ↑−ρ↓|, with the PAW one-centre terms)
E sigma→0 (E₀):  -75678.378030 eV

Our DFT code, spin-polarised r²SCAN, polymorph S746, seeded moments: parallel (some lines and columns)
Crystal: 45 atoms, lattice volume = 814.998 Å³
Starting moments: Σ|m| = 45 μB on 45 of 45 sites
SCF iter   1: F=-113330.605973 eV  dr2=2.70e2  M=0.938 μB ∫|m|=8.366 μB
SCF iter   2: F=-113493.944209 eV  dr2=4.46e1  M=0.000 μB ∫|m|=5.170 μB
SCF iter  10: F=-113517.472643 eV  dr2=1.01e-4  M=0.000 μB ∫|m|=0.166 μB
SCF iter  18: F=-113517.473522 eV  dr2=2.54e-10  M=0.000 μB ∫|m|=0.000 μB
SCF converged after 18 iterations
Magnetization: 0.0000 μB (213.0000 up, 213.0000 down)
Absolute magnetization: 0.0000 μB (∫|ρ↑−ρ↓|, with the PAW one-centre terms)
E sigma→0 (E₀):  -113517.473522 eV

Our DFT code, spin-polarised r²SCAN, polymorph S746, seeded moments: opposed 1 (some lines and columns)
Crystal: 45 atoms, lattice volume = 814.998 Å³
Starting moments: Σ|m| = 45 μB on 45 of 45 sites
SCF iter   1: F=-113330.459819 eV  dr2=2.70e2  M=0.000 μB ∫|m|=9.196 μB
SCF iter   2: F=-113493.507867 eV  dr2=4.44e1  M=0.000 μB ∫|m|=5.712 μB
SCF iter  10: F=-113517.472462 eV  dr2=9.72e-5  M=0.000 μB ∫|m|=0.173 μB
SCF iter  18: F=-113517.473522 eV  dr2=2.51e-10  M=0.000 μB ∫|m|=0.000 μB
SCF converged after 18 iterations
Magnetization: 0.0000 μB (213.0000 up, 213.0000 down)
Absolute magnetization: 0.0001 μB (∫|ρ↑−ρ↓|, with the PAW one-centre terms)
E sigma→0 (E₀):  -113517.473522 eV

Our DFT code, spin-polarised r²SCAN, polymorph S746, seeded moments: opposed 2 (some lines and columns)
Crystal: 45 atoms, lattice volume = 814.998 Å³
Starting moments: Σ|m| = 45 μB on 45 of 45 sites
SCF iter   1: F=-113330.004699 eV  dr2=2.70e2  M=0.000 μB ∫|m|=8.919 μB
SCF iter   2: F=-113494.091600 eV  dr2=4.37e1  M=0.000 μB ∫|m|=5.516 μB
SCF iter  10: F=-113517.472496 eV  dr2=9.45e-5  M=0.000 μB ∫|m|=0.170 μB
SCF iter  18: F=-113517.473522 eV  dr2=2.04e-10  M=0.000 μB ∫|m|=0.000 μB
SCF converged after 18 iterations
Magnetization: 0.0000 μB (213.0000 up, 213.0000 down)
Absolute magnetization: 0.0001 μB (∫|ρ↑−ρ↓|, with the PAW one-centre terms)
E sigma→0 (E₀):  -113517.473522 eV

Our DFT code, spin-polarised r²SCAN, polymorph S751 (state S716), seeded moments: parallel (some lines and columns)
Crystal: 30 atoms, lattice volume = 543.742 Å³
Starting moments: Σ|m| = 30 μB on 30 of 30 sites
SCF iter   1: F=-75545.673298 eV  dr2=1.89e2  M=1.022 μB ∫|m|=5.632 μB
SCF iter   2: F=-75643.487968 eV  dr2=5.87e1  M=0.000 μB ∫|m|=3.683 μB
SCF iter  10: F=-75678.356191 eV  dr2=1.05e-4  M=0.000 μB ∫|m|=0.129 μB
SCF iter  18: F=-75678.356990 eV  dr2=6.53e-11  M=0.000 μB ∫|m|=0.000 μB
SCF converged after 18 iterations
Magnetization: 0.0000 μB (142.0000 up, 142.0000 down)
Absolute magnetization: 0.0000 μB (∫|ρ↑−ρ↓|, with the PAW one-centre terms)
E sigma→0 (E₀):  -75678.356990 eV

Our DFT code, spin-polarised r²SCAN, polymorph S751 (state S716), seeded moments: opposed 1 (some lines and columns)
Crystal: 30 atoms, lattice volume = 543.742 Å³
Starting moments: Σ|m| = 30 μB on 30 of 30 sites
SCF iter   1: F=-75547.365731 eV  dr2=1.87e2  M=0.000 μB ∫|m|=6.208 μB
SCF iter   2: F=-75663.005629 eV  dr2=2.87e1  M=0.000 μB ∫|m|=3.782 μB
SCF iter  10: F=-75678.356297 eV  dr2=5.62e-5  M=0.000 μB ∫|m|=0.114 μB
SCF iter  18: F=-75678.356990 eV  dr2=8.63e-11  M=0.000 μB ∫|m|=0.000 μB
SCF converged after 18 iterations
Magnetization: 0.0000 μB (142.0000 up, 142.0000 down)
Absolute magnetization: 0.0001 μB (∫|ρ↑−ρ↓|, with the PAW one-centre terms)
E sigma→0 (E₀):  -75678.356990 eV

Our DFT code, spin-polarised r²SCAN, polymorph S751 (state S716), seeded moments: opposed 2 (some lines and columns)
Crystal: 30 atoms, lattice volume = 543.742 Å³
Starting moments: Σ|m| = 30 μB on 30 of 30 sites
SCF iter   1: F=-75547.588725 eV  dr2=1.87e2  M=0.000 μB ∫|m|=6.113 μB
SCF iter   2: F=-75663.162970 eV  dr2=2.85e1  M=0.000 μB ∫|m|=3.726 μB
SCF iter  10: F=-75678.356319 eV  dr2=5.61e-5  M=0.000 μB ∫|m|=0.113 μB
SCF iter  18: F=-75678.356990 eV  dr2=8.16e-11  M=0.000 μB ∫|m|=0.000 μB
SCF converged after 18 iterations
Magnetization: 0.0000 μB (142.0000 up, 142.0000 down)
Absolute magnetization: 0.0000 μB (∫|ρ↑−ρ↓|, with the PAW one-centre terms)
E sigma→0 (E₀):  -75678.356990 eV
